# Vibrations at the zone centre, in DFT: In2Ni3Si3, polymorph S9

The nominal charges in In2Ni3Si3 are In +3, Ni +2 and Si -4.

Settings, polymorph S9 of In2Ni3Si3
Our DFT code, 500 eV, 0 K, no spin or spin–orbit coupling; structure and forces: r²SCAN+rVV10
occupations: Gaussian smearing of 0.1 eV; no gap in r²SCAN+rVV10 on the 10×8×3 k-mesh
within 0.02 Å the structure has the symmetry Cm, so a line or a tensor's entry that only P1 allows may be a remnant of the relaxation
error bars cover: k-mesh, cutoff, step and force noise; never the functional's error or temperature
not calculated: wave vectors other than Γ, anharmonicity

Optical modes at Γ, polymorph S9 of In2Ni3Si3: P1, 16 atoms, 15.04 Å³/atom
modes: 45; imaginary: 0; noise floor of the force constants, for the lowest mode: 2 cm⁻¹
total energy at rest: -3833.8709 eV/atom, comparable only within one build of our DFT code
Raman active: 45A; infrared active: 45A; silent: none
mode  cm⁻¹         symmetry  kinetic energy; motion
1     41.5 ± 0.2   A         In 75%, Ni 17%
2     45.1         A         In 64%, Ni 25%
44    397.4        A         Ni 93%
45    398.6 ± 0.4  A         Si 78%, Ni 22%; stretches Ni–Si

The learned potential's modes at Γ less DFT's, paired in order, polymorph S9 of In2Ni3Si3
mean: -1.9 cm⁻¹; root mean square: 5.4; largest in size: 13.6
the potential's lowest: 39 cm⁻¹; its highest: 407

Wall time and hardware
Our DFT code, r²SCAN+rVV10, a relaxation of the cell and the atoms: 16 atoms (P1 at rest), 10×8×3 k-points, 500 eV, 8 s on one NVIDIA H100 GPU
Our DFT code, r²SCAN+rVV10, the forces and stress at rest: 16 atoms (P1 at rest), 10×8×3 k-points, 500 eV, 4 s on one NVIDIA H100 GPU
Our DFT code, r²SCAN+rVV10, the forces of a displaced cell: 16 atoms (P1 at rest), 10×8×3 k-points, 500 eV, 4 s (median of 96 runs) on one NVIDIA H100 GPU
Our DFT code, r²SCAN+rVV10, the forces of a frozen mode: 16 atoms (P1 at rest), 10×8×3 k-points, 500 eV, 4 s (median of 4 runs) on one NVIDIA H100 GPU
Our DFT code, r²SCAN+rVV10, the forces of a frozen mode: 16 atoms (P1 at rest), 14×11×4 k-points, 500 eV, 6 s (median of 4 runs) on one NVIDIA H100 GPU
Our DFT code, r²SCAN+rVV10, the forces of a frozen mode: 16 atoms (P1 at rest), 10×8×3 k-points, 650 eV, 5 s (median of 4 runs) on one NVIDIA H100 GPU
